# Phonons of F2-1 in DFT: Al2ZnW3O13

Calculated with VASP (r²SCAN+rVV10) and phonopy.

## The displacements

| Run | Atom | Displacement (Å) | Energy above the undisplaced cell (meV) | Restoring force over displacement (eV/Å²) | Electronic steps |
| --- | --- | --- | --- | --- | --- |
| 1 | O 1 | 0.0200 −0.0000 −0.0000 | 1.81 | 10.325 | 12 |
| 2 | O 1 | 0.0097 0.0175 −0.0000 | 4.10 | 22.021 | 10 |
| 3 | O 1 | 0.0030 0.0018 0.0197 | 3.04 | 17.639 | 12 |
| 4 | O 2 | 0.0200 −0.0000 −0.0000 | 2.06 | 9.175 | 12 |
| 5 | O 2 | 0.0097 0.0175 −0.0000 | 4.56 | 23.619 | 10 |
| 6 | O 2 | 0.0030 0.0018 0.0197 | 3.06 | 14.835 | 11 |
| 7 | O 3 | 0.0200 −0.0000 −0.0000 | 6.35 | 32.147 | 12 |
| 8 | O 3 | 0.0097 0.0175 −0.0000 | 3.22 | 17.170 | 10 |
| 9 | O 3 | 0.0030 0.0018 0.0197 | 3.94 | 16.538 | 11 |
| 10 | O 4 | 0.0200 −0.0000 −0.0000 | 3.11 | 14.779 | 12 |
| 11 | O 4 | 0.0097 0.0175 −0.0000 | 4.43 | 20.690 | 11 |
| 12 | O 4 | 0.0030 0.0018 0.0197 | 4.84 | 23.067 | 12 |
| 13 | O 5 | 0.0200 −0.0000 −0.0000 | 3.13 | 15.850 | 12 |
| 14 | O 5 | 0.0097 0.0175 −0.0000 | 4.78 | 25.014 | 12 |
| 15 | O 5 | 0.0030 0.0018 0.0197 | 4.05 | 20.723 | 12 |
| 16 | O 6 | 0.0200 −0.0000 −0.0000 | 5.47 | 26.220 | 12 |
| 17 | O 6 | 0.0097 0.0175 −0.0000 | 4.09 | 19.986 | 10 |
| 18 | O 6 | 0.0030 0.0018 0.0197 | 3.47 | 19.152 | 10 |
| 19 | O 7 | 0.0200 −0.0000 −0.0000 | 4.16 | 20.021 | 12 |
| 20 | O 7 | 0.0097 0.0175 −0.0000 | 3.59 | 16.684 | 12 |
| 21 | O 7 | 0.0030 0.0018 0.0197 | 3.46 | 16.897 | 12 |
| 22 | O 8 | 0.0200 −0.0000 −0.0000 | 3.61 | 17.457 | 10 |
| 23 | O 8 | 0.0097 0.0175 −0.0000 | 1.84 | 9.159 | 12 |
| 24 | O 8 | 0.0030 0.0018 0.0197 | 4.32 | 20.455 | 12 |
| 25 | O 9 | 0.0200 −0.0000 −0.0000 | 2.53 | 12.387 | 12 |
| 26 | O 9 | 0.0097 0.0175 −0.0000 | 4.59 | 22.787 | 12 |
| 27 | O 9 | 0.0030 0.0018 0.0197 | 3.77 | 18.869 | 12 |
| 28 | O 10 | 0.0200 −0.0000 −0.0000 | 2.30 | 12.017 | 10 |
| 29 | O 10 | 0.0097 0.0175 −0.0000 | 4.03 | 20.656 | 11 |
| 30 | O 10 | 0.0030 0.0018 0.0197 | 3.69 | 18.992 | 11 |
| 31 | O 11 | 0.0200 −0.0000 −0.0000 | 3.06 | 14.834 | 11 |
| 32 | O 11 | 0.0097 0.0175 −0.0000 | 2.89 | 14.643 | 12 |
| 33 | O 11 | 0.0030 0.0018 0.0197 | 2.55 | 13.346 | 10 |
| 34 | O 12 | 0.0200 −0.0000 −0.0000 | 4.89 | 23.991 | 11 |
| 35 | O 12 | 0.0097 0.0175 −0.0000 | 2.83 | 13.765 | 12 |
| 36 | O 12 | 0.0030 0.0018 0.0197 | 3.47 | 16.947 | 11 |
| 37 | O 13 | 0.0200 −0.0000 −0.0000 | 3.22 | 16.422 | 12 |
| 38 | O 13 | 0.0097 0.0175 −0.0000 | 2.54 | 13.003 | 12 |
| 39 | O 13 | 0.0030 0.0018 0.0197 | 3.08 | 15.262 | 12 |
| 40 | O 14 | 0.0200 −0.0000 −0.0000 | 2.59 | 13.611 | 12 |
| 41 | O 14 | 0.0097 0.0175 −0.0000 | 3.74 | 17.374 | 12 |
| 42 | O 14 | 0.0030 0.0018 0.0197 | 3.79 | 19.358 | 11 |
| 43 | O 15 | 0.0200 −0.0000 −0.0000 | 3.48 | 17.631 | 10 |
| 44 | O 15 | 0.0097 0.0175 −0.0000 | 3.37 | 16.979 | 12 |
| 45 | O 15 | 0.0030 0.0018 0.0197 | 3.93 | 19.811 | 11 |
| 46 | O 16 | 0.0200 −0.0000 −0.0000 | 3.49 | 17.332 | 12 |
| 47 | O 16 | 0.0097 0.0175 −0.0000 | 3.37 | 16.900 | 10 |
| 48 | O 16 | 0.0030 0.0018 0.0197 | 3.91 | 19.790 | 12 |
| 49 | O 17 | 0.0200 −0.0000 −0.0000 | 2.74 | 12.873 | 11 |
| 50 | O 17 | 0.0097 0.0175 −0.0000 | 3.08 | 16.869 | 12 |
| 51 | O 17 | 0.0030 0.0018 0.0197 | 4.58 | 22.622 | 12 |
| 52 | O 18 | 0.0200 −0.0000 −0.0000 | 4.06 | 20.043 | 12 |
| 53 | O 18 | 0.0097 0.0175 −0.0000 | 2.06 | 10.503 | 12 |
| 54 | O 18 | 0.0030 0.0018 0.0197 | 2.98 | 14.889 | 11 |
| 55 | O 19 | 0.0200 −0.0000 −0.0000 | 3.37 | 16.871 | 12 |
| 56 | O 19 | 0.0097 0.0175 −0.0000 | 4.55 | 20.771 | 12 |
| 57 | O 19 | 0.0030 0.0018 0.0197 | 6.64 | 32.764 | 12 |
| 58 | O 20 | 0.0200 −0.0000 −0.0000 | 2.12 | 9.254 | 12 |
| 59 | O 20 | 0.0097 0.0175 −0.0000 | 2.68 | 14.049 | 11 |
| 60 | O 20 | 0.0030 0.0018 0.0197 | 4.28 | 19.888 | 10 |
| 61 | O 21 | 0.0200 −0.0000 −0.0000 | 0.99 | 7.164 | 12 |
| 62 | O 21 | 0.0097 0.0175 −0.0000 | 2.73 | 13.724 | 12 |
| 63 | O 21 | 0.0030 0.0018 0.0197 | 3.81 | 19.480 | 12 |
| 64 | O 22 | 0.0200 −0.0000 −0.0000 | 2.42 | 12.910 | 12 |
| 65 | O 22 | 0.0097 0.0175 −0.0000 | 4.41 | 22.171 | 11 |
| 66 | O 22 | 0.0030 0.0018 0.0197 | 5.77 | 29.576 | 10 |
| 67 | O 23 | 0.0200 −0.0000 −0.0000 | 3.73 | 18.671 | 12 |
| 68 | O 23 | 0.0097 0.0175 −0.0000 | 2.04 | 10.187 | 10 |
| 69 | O 23 | 0.0030 0.0018 0.0197 | 4.01 | 19.318 | 11 |
| 70 | O 24 | 0.0200 −0.0000 −0.0000 | 5.59 | 27.554 | 12 |
| 71 | O 24 | 0.0097 0.0175 −0.0000 | 2.00 | 9.740 | 10 |
| 72 | O 24 | 0.0030 0.0018 0.0197 | 3.45 | 19.249 | 13 |
| 73 | O 25 | 0.0200 −0.0000 −0.0000 | 3.02 | 15.676 | 11 |
| 74 | O 25 | 0.0097 0.0175 −0.0000 | 4.17 | 19.443 | 11 |
| 75 | O 25 | 0.0030 0.0018 0.0197 | 3.24 | 16.307 | 12 |
| 76 | O 26 | 0.0200 −0.0000 −0.0000 | 4.64 | 22.433 | 10 |
| 77 | O 26 | 0.0097 0.0175 −0.0000 | 2.96 | 13.880 | 11 |
| 78 | O 26 | 0.0030 0.0018 0.0197 | 2.84 | 14.252 | 12 |
| 79 | Al 27 | 0.0200 −0.0000 −0.0000 | 2.97 | 14.786 | 11 |
| 80 | Al 27 | 0.0097 0.0175 −0.0000 | 3.56 | 17.836 | 12 |
| 81 | Al 27 | 0.0030 0.0018 0.0197 | 3.21 | 15.956 | 10 |
| 82 | Al 28 | 0.0200 −0.0000 −0.0000 | 2.69 | 15.072 | 11 |
| 83 | Al 28 | 0.0097 0.0175 −0.0000 | 2.65 | 13.094 | 12 |
| 84 | Al 28 | 0.0030 0.0018 0.0197 | 3.80 | 19.698 | 10 |
| 85 | Al 29 | 0.0200 −0.0000 −0.0000 | 3.44 | 17.860 | 10 |
| 86 | Al 29 | 0.0097 0.0175 −0.0000 | 3.29 | 16.845 | 12 |
| 87 | Al 29 | 0.0030 0.0018 0.0197 | 3.85 | 19.446 | 12 |
| 88 | Al 30 | 0.0200 −0.0000 −0.0000 | 4.07 | 19.169 | 11 |
| 89 | Al 30 | 0.0097 0.0175 −0.0000 | 3.53 | 16.641 | 12 |
| 90 | Al 30 | 0.0030 0.0018 0.0197 | 3.71 | 18.890 | 12 |
| 91 | Zn 31 | 0.0200 −0.0000 −0.0000 | 2.13 | 10.195 | 12 |
| 92 | Zn 31 | 0.0097 0.0175 −0.0000 | 1.39 | 6.450 | 12 |
| 93 | Zn 31 | 0.0030 0.0018 0.0197 | 2.41 | 12.111 | 10 |
| 94 | Zn 32 | 0.0200 −0.0000 −0.0000 | 0.75 | 3.145 | 12 |
| 95 | Zn 32 | 0.0097 0.0175 −0.0000 | 2.28 | 11.633 | 12 |
| 96 | Zn 32 | 0.0030 0.0018 0.0197 | 3.54 | 17.587 | 12 |
| 97 | W 33 | 0.0200 −0.0000 −0.0000 | 8.70 | 44.792 | 11 |
| 98 | W 33 | 0.0097 0.0175 −0.0000 | 8.57 | 43.879 | 12 |
| 99 | W 33 | 0.0030 0.0018 0.0197 | 9.96 | 49.360 | 12 |
| 100 | W 34 | 0.0200 −0.0000 −0.0000 | 9.04 | 44.679 | 12 |
| 101 | W 34 | 0.0097 0.0175 −0.0000 | 8.69 | 43.474 | 10 |
| 102 | W 34 | 0.0030 0.0018 0.0197 | 9.41 | 48.756 | 11 |
| 103 | W 35 | 0.0200 −0.0000 −0.0000 | 9.54 | 49.559 | 11 |
| 104 | W 35 | 0.0097 0.0175 −0.0000 | 8.13 | 42.818 | 11 |
| 105 | W 35 | 0.0030 0.0018 0.0197 | 10.42 | 51.321 | 11 |
| 106 | W 36 | 0.0200 −0.0000 −0.0000 | 8.98 | 43.647 | 12 |
| 107 | W 36 | 0.0097 0.0175 −0.0000 | 10.26 | 50.646 | 12 |
| 108 | W 36 | 0.0030 0.0018 0.0197 | 12.05 | 58.383 | 12 |
| 109 | W 37 | 0.0200 −0.0000 −0.0000 | 7.49 | 39.215 | 10 |
| 110 | W 37 | 0.0097 0.0175 −0.0000 | 9.97 | 50.877 | 12 |
| 111 | W 37 | 0.0030 0.0018 0.0197 | 9.88 | 48.873 | 11 |
| 112 | W 38 | 0.0200 −0.0000 −0.0000 | 10.03 | 48.923 | 12 |
| 113 | W 38 | 0.0097 0.0175 −0.0000 | 8.62 | 42.219 | 11 |
| 114 | W 38 | 0.0030 0.0018 0.0197 | 9.23 | 46.698 | 12 |
| 115 | O 1 | −0.0200 0.0000 0.0000 | 2.34 | 10.413 | 12 |
| 116 | O 1 | −0.0097 −0.0175 0.0000 | 4.68 | 21.873 | 12 |
| 117 | O 1 | −0.0030 −0.0018 −0.0197 | 3.98 | 17.511 | 12 |
| 118 | O 2 | −0.0200 0.0000 0.0000 | 1.59 | 9.083 | 11 |
| 119 | O 2 | −0.0097 −0.0175 0.0000 | 4.87 | 23.470 | 11 |
| 120 | O 2 | −0.0030 −0.0018 −0.0197 | 2.85 | 14.709 | 11 |
| 121 | O 3 | −0.0200 0.0000 0.0000 | 6.16 | 30.491 | 10 |
| 122 | O 3 | −0.0097 −0.0175 0.0000 | 3.78 | 17.853 | 10 |
| 123 | O 3 | −0.0030 −0.0018 −0.0197 | 2.69 | 16.588 | 12 |
| 124 | O 4 | −0.0200 0.0000 0.0000 | 2.68 | 14.209 | 12 |
| 125 | O 4 | −0.0097 −0.0175 0.0000 | 3.98 | 21.419 | 10 |
| 126 | O 4 | −0.0030 −0.0018 −0.0197 | 4.50 | 23.653 | 10 |
| 127 | O 5 | −0.0200 0.0000 0.0000 | 3.31 | 16.354 | 12 |
| 128 | O 5 | −0.0097 −0.0175 0.0000 | 4.99 | 23.858 | 11 |
| 129 | O 5 | −0.0030 −0.0018 −0.0197 | 4.19 | 20.480 | 12 |
| 130 | O 6 | −0.0200 0.0000 0.0000 | 5.25 | 27.372 | 11 |
| 131 | O 6 | −0.0097 −0.0175 0.0000 | 3.77 | 19.270 | 12 |
| 132 | O 6 | −0.0030 −0.0018 −0.0197 | 4.14 | 18.863 | 10 |
| 133 | O 7 | −0.0200 0.0000 0.0000 | 3.88 | 20.206 | 12 |
| 134 | O 7 | −0.0097 −0.0175 0.0000 | 2.88 | 15.756 | 12 |
| 135 | O 7 | −0.0030 −0.0018 −0.0197 | 3.25 | 16.691 | 10 |
| 136 | O 8 | −0.0200 0.0000 0.0000 | 3.16 | 16.437 | 10 |
| 137 | O 8 | −0.0097 −0.0175 0.0000 | 1.78 | 8.958 | 12 |
| 138 | O 8 | −0.0030 −0.0018 −0.0197 | 3.68 | 19.432 | 11 |
| 139 | O 9 | −0.0200 0.0000 0.0000 | 2.41 | 12.305 | 12 |
| 140 | O 9 | −0.0097 −0.0175 0.0000 | 4.67 | 23.522 | 10 |
| 141 | O 9 | −0.0030 −0.0018 −0.0197 | 3.77 | 18.783 | 12 |
| 142 | O 10 | −0.0200 0.0000 0.0000 | 2.51 | 12.096 | 12 |
| 143 | O 10 | −0.0097 −0.0175 0.0000 | 4.19 | 20.444 | 10 |
| 144 | O 10 | −0.0030 −0.0018 −0.0197 | 3.89 | 18.927 | 11 |
| 145 | O 11 | −0.0200 0.0000 0.0000 | 3.05 | 15.687 | 10 |
| 146 | O 11 | −0.0097 −0.0175 0.0000 | 2.94 | 14.502 | 12 |
| 147 | O 11 | −0.0030 −0.0018 −0.0197 | 2.80 | 13.461 | 11 |
| 148 | O 12 | −0.0200 0.0000 0.0000 | 4.61 | 23.571 | 11 |
| 149 | O 12 | −0.0097 −0.0175 0.0000 | 2.78 | 14.279 | 12 |
| 150 | O 12 | −0.0030 −0.0018 −0.0197 | 3.34 | 17.136 | 10 |
| 151 | O 13 | −0.0200 0.0000 0.0000 | 3.45 | 16.890 | 12 |
| 152 | O 13 | −0.0097 −0.0175 0.0000 | 2.64 | 12.956 | 10 |
| 153 | O 13 | −0.0030 −0.0018 −0.0197 | 3.05 | 15.350 | 12 |
| 154 | O 14 | −0.0200 0.0000 0.0000 | 3.00 | 14.308 | 10 |
| 155 | O 14 | −0.0097 −0.0175 0.0000 | 3.30 | 17.826 | 12 |
| 156 | O 14 | −0.0030 −0.0018 −0.0197 | 4.01 | 19.699 | 10 |
| 157 | O 15 | −0.0200 0.0000 0.0000 | 3.62 | 17.895 | 11 |
| 158 | O 15 | −0.0097 −0.0175 0.0000 | 3.38 | 16.752 | 12 |
| 159 | O 15 | −0.0030 −0.0018 −0.0197 | 3.91 | 19.372 | 11 |
| 160 | O 16 | −0.0200 0.0000 0.0000 | 3.39 | 17.058 | 12 |
| 161 | O 16 | −0.0097 −0.0175 0.0000 | 3.48 | 17.409 | 10 |
| 162 | O 16 | −0.0030 −0.0018 −0.0197 | 4.11 | 20.279 | 10 |
| 163 | O 17 | −0.0200 0.0000 0.0000 | 2.31 | 12.381 | 11 |
| 164 | O 17 | −0.0097 −0.0175 0.0000 | 3.58 | 16.414 | 12 |
| 165 | O 17 | −0.0030 −0.0018 −0.0197 | 4.42 | 22.356 | 11 |
| 166 | O 18 | −0.0200 0.0000 0.0000 | 3.79 | 19.221 | 10 |
| 167 | O 18 | −0.0097 −0.0175 0.0000 | 2.14 | 10.524 | 11 |
| 168 | O 18 | −0.0030 −0.0018 −0.0197 | 2.94 | 14.749 | 11 |
| 169 | O 19 | −0.0200 0.0000 0.0000 | 3.43 | 17.182 | 11 |
| 170 | O 19 | −0.0097 −0.0175 0.0000 | 3.89 | 21.410 | 10 |
| 171 | O 19 | −0.0030 −0.0018 −0.0197 | 6.95 | 35.291 | 12 |
| 172 | O 20 | −0.0200 0.0000 0.0000 | 1.56 | 9.132 | 11 |
| 173 | O 20 | −0.0097 −0.0175 0.0000 | 2.95 | 14.079 | 11 |
| 174 | O 20 | −0.0030 −0.0018 −0.0197 | 3.75 | 20.366 | 10 |
| 175 | O 21 | −0.0200 0.0000 0.0000 | 1.86 | 7.131 | 11 |
| 176 | O 21 | −0.0097 −0.0175 0.0000 | 2.78 | 13.832 | 11 |
| 177 | O 21 | −0.0030 −0.0018 −0.0197 | 3.84 | 18.768 | 12 |
| 178 | O 22 | −0.0200 0.0000 0.0000 | 2.73 | 12.864 | 12 |
| 179 | O 22 | −0.0097 −0.0175 0.0000 | 4.51 | 22.458 | 12 |
| 180 | O 22 | −0.0030 −0.0018 −0.0197 | 5.71 | 27.870 | 12 |
| 181 | O 23 | −0.0200 0.0000 0.0000 | 3.71 | 18.583 | 12 |
| 182 | O 23 | −0.0097 −0.0175 0.0000 | 1.96 | 9.835 | 12 |
| 183 | O 23 | −0.0030 −0.0018 −0.0197 | 3.85 | 19.989 | 12 |
| 184 | O 24 | −0.0200 0.0000 0.0000 | 5.54 | 28.172 | 11 |
| 185 | O 24 | −0.0097 −0.0175 0.0000 | 1.85 | 9.541 | 10 |
| 186 | O 24 | −0.0030 −0.0018 −0.0197 | 4.16 | 18.851 | 12 |
| 187 | O 25 | −0.0200 0.0000 0.0000 | 3.18 | 15.325 | 12 |
| 188 | O 25 | −0.0097 −0.0175 0.0000 | 3.79 | 20.391 | 12 |
| 189 | O 25 | −0.0030 −0.0018 −0.0197 | 3.35 | 16.601 | 11 |
| 190 | O 26 | −0.0200 0.0000 0.0000 | 4.61 | 23.852 | 11 |
| 191 | O 26 | −0.0097 −0.0175 0.0000 | 2.47 | 13.282 | 12 |
| 192 | O 26 | −0.0030 −0.0018 −0.0197 | 2.83 | 14.028 | 12 |
| 193 | Al 27 | −0.0200 0.0000 0.0000 | 2.93 | 14.776 | 12 |
| 194 | Al 27 | −0.0097 −0.0175 0.0000 | 3.58 | 17.899 | 11 |
| 195 | Al 27 | −0.0030 −0.0018 −0.0197 | 3.17 | 15.966 | 10 |
| 196 | Al 28 | −0.0200 0.0000 0.0000 | 3.35 | 15.230 | 12 |
| 197 | Al 28 | −0.0097 −0.0175 0.0000 | 2.62 | 13.277 | 12 |
| 198 | Al 28 | −0.0030 −0.0018 −0.0197 | 4.03 | 19.553 | 12 |
| 199 | Al 29 | −0.0200 0.0000 0.0000 | 3.67 | 17.667 | 12 |
| 200 | Al 29 | −0.0097 −0.0175 0.0000 | 3.51 | 17.134 | 11 |
| 201 | Al 29 | −0.0030 −0.0018 −0.0197 | 4.00 | 19.794 | 10 |
| 202 | Al 30 | −0.0200 0.0000 0.0000 | 3.61 | 19.254 | 11 |
| 203 | Al 30 | −0.0097 −0.0175 0.0000 | 3.10 | 16.579 | 12 |
| 204 | Al 30 | −0.0030 −0.0018 −0.0197 | 3.81 | 18.721 | 11 |
| 205 | Zn 31 | −0.0200 0.0000 0.0000 | 1.98 | 9.897 | 11 |
| 206 | Zn 31 | −0.0097 −0.0175 0.0000 | 1.07 | 5.717 | 12 |
| 207 | Zn 31 | −0.0030 −0.0018 −0.0197 | 2.36 | 12.396 | 10 |
| 208 | Zn 32 | −0.0200 0.0000 0.0000 | 0.69 | 3.996 | 11 |
| 209 | Zn 32 | −0.0097 −0.0175 0.0000 | 2.42 | 11.984 | 12 |
| 210 | Zn 32 | −0.0030 −0.0018 −0.0197 | 3.87 | 18.885 | 11 |
| 211 | W 33 | −0.0200 0.0000 0.0000 | 8.84 | 42.928 | 11 |
| 212 | W 33 | −0.0097 −0.0175 0.0000 | 9.14 | 44.675 | 12 |
| 213 | W 33 | −0.0030 −0.0018 −0.0197 | 9.66 | 48.776 | 10 |
| 214 | W 34 | −0.0200 0.0000 0.0000 | 8.75 | 44.289 | 10 |
| 215 | W 34 | −0.0097 −0.0175 0.0000 | 8.79 | 43.988 | 10 |
| 216 | W 34 | −0.0030 −0.0018 −0.0197 | 10.03 | 48.442 | 12 |
| 217 | W 35 | −0.0200 0.0000 0.0000 | 10.21 | 49.293 | 12 |
| 218 | W 35 | −0.0097 −0.0175 0.0000 | 8.80 | 41.918 | 12 |
| 219 | W 35 | −0.0030 −0.0018 −0.0197 | 10.08 | 51.254 | 12 |
| 220 | W 36 | −0.0200 0.0000 0.0000 | 8.47 | 43.601 | 10 |
| 221 | W 36 | −0.0097 −0.0175 0.0000 | 9.89 | 50.134 | 11 |
| 222 | W 36 | −0.0030 −0.0018 −0.0197 | 10.83 | 56.042 | 10 |
| 223 | W 37 | −0.0200 0.0000 0.0000 | 8.27 | 39.635 | 10 |
| 224 | W 37 | −0.0097 −0.0175 0.0000 | 10.31 | 50.550 | 12 |
| 225 | W 37 | −0.0030 −0.0018 −0.0197 | 10.04 | 50.729 | 12 |
| 226 | W 38 | −0.0200 0.0000 0.0000 | 9.76 | 50.056 | 10 |
| 227 | W 38 | −0.0097 −0.0175 0.0000 | 8.22 | 41.984 | 11 |
| 228 | W 38 | −0.0030 −0.0018 −0.0197 | 9.51 | 47.064 | 12 |

## The run that the report quotes

```
DAV:   6    -0.607710783719E+03    0.15805E-03   -0.15916E-03  6688   0.316E-01    0.905E-01
DAV:   7    -0.607710907268E+03   -0.12355E-03   -0.13912E-03  6296   0.220E-01    0.236E-01
DAV:   8    -0.607710962471E+03   -0.55203E-04   -0.13575E-04  6272   0.190E-01    0.185E-01
DAV:   9    -0.607710948813E+03    0.13659E-04   -0.76929E-05  5928   0.513E-02    0.726E-02
DAV:  10    -0.607710950194E+03   -0.13815E-05   -0.39762E-06  3168   0.215E-02    0.226E-02
DAV:  11    -0.607710948119E+03    0.20752E-05   -0.11940E-06  2480   0.246E-02    0.287E-03
DAV:  12    -0.607710947880E+03    0.23922E-06   -0.95733E-07  2456   0.205E-02
   1 F= -.60771095E+03 E0= -.60771095E+03  d E =-.221887E-16
```

```
  FREE ENERGIE OF THE ION-ELECTRON SYSTEM (eV)
  ---------------------------------------------------
  free  energy   TOTEN  =      -607.71094788 eV

  energy  without entropy=     -607.71094788  energy(sigma->0) =     -607.71094788
 POSITION                                       TOTAL-FORCE (eV/Angst)
 -----------------------------------------------------------------------------------
      4.38115      4.62302      1.33926         0.118687     -0.235497      0.252907
      3.83797      1.30274      8.11720        -0.009840      0.022025     -0.015646
      9.72193      5.88479      8.18224         0.006116      0.015911     -0.040420
      7.18008      5.11059      8.34181        -0.011526     -0.020713     -0.040281
      0.99670      0.81967      1.12106         0.012259      0.024970      0.017127
      9.29390      6.45562      1.23139        -0.030089     -0.011929      0.056675
      5.17460      2.74215      6.15287        -0.008816     -0.019020     -0.034381
      2.66502      0.41707      3.20931         0.000480     -0.011593      0.013544
      5.13124      1.37071      3.34921         0.029426      0.069448      0.050438
     10.31917      4.50972      5.99050         0.004300      0.001309     -0.012109
      5.60360      5.46287      6.22591        -0.005686      0.002311     -0.005611
      3.15765      3.24413      3.34655        -0.004230      0.036992      0.094629
      6.26297      2.67311      1.15290        -0.048216      0.038558      0.114658
      8.73185      3.49960      1.22986         0.025935     -0.023352      0.023179
      6.83112      5.45556      1.12405         0.040494      0.018912      0.038294
      4.96138      6.90942      8.34805        -0.013042      0.000096     -0.014579
      6.82454      2.46536      8.14428        -0.016615      0.029373     -0.031321
      9.28759      3.24285      8.29151         0.012359     -0.001050     -0.019799
      5.81972      3.89033      3.64458         0.393747      0.280912      0.545007
      8.54683      5.11019      3.63321        -0.006614      0.005624      0.002645
      7.28143      0.69526      5.79254         0.021345     -0.014098     -0.004749
      2.54086      2.13537      5.74402         0.011017      0.003842     -0.006407
      8.19288      2.35251      3.70100        -0.013842      0.014412      0.035196
      7.72028      3.79076      5.84555         0.002208     -0.004618     -0.000069
      4.54086      4.18545      8.02293         0.000933     -0.019966     -0.011873
      3.63527      1.79656      1.39545        -0.070808     -0.027342      0.068706
      5.18234      5.75950      0.13112        -0.026481     -0.046584      0.046454
      9.22599      3.69347      4.70566        -0.008083     -0.009288      0.034869
      6.63897      1.11989      0.15371        -0.006989      0.048588      0.035485
      7.35132      3.96283      0.11310        -0.051470     -0.039808      0.038337
      6.39649      2.06291      4.65365         0.051855     -0.059056      0.061723
      5.67333      6.86130      4.96960        -0.008299      0.008932      0.007961
      1.92779      2.06560      2.16080         0.069941     -0.040009     -0.191282
      6.45390      3.87506      7.09652         0.010979      0.013549      0.101442
      7.98983      6.30767      2.44017        -0.038242      0.001508     -0.157745
      4.85427      3.24021      2.36471        -0.438555     -0.054840     -1.138107
      3.46352      2.76717      7.20603         0.007156      0.004159      0.039409
     11.12353      5.94094      7.10200        -0.001795     -0.002668      0.045696
 -----------------------------------------------------------------------------------
    total drift:                               -0.004959      0.000510     -0.001178
```

## Frequencies at the wave vectors that the supercell holds, in THz

Further known sources of error: the phonons' missing dipole–dipole term.
